# More states and competing phases in DFT: Sc5Sb2H21

DFT here is VASP in r²SCAN+rVV10.

S25, as DFT relaxed it:
P1; a 5.966, b 6.505, c 17.464, α 84.7, β 87.9, γ 90.0
Sc 0.508 0.930 0.199
Sc 0.023 0.176 0.221
Sc 0.947 0.102 0.522
Sc 0.543 0.138 0.363
Sc 0.446 0.851 0.533
Sc 0.511 0.431 0.205
Sc 0.017 0.677 0.212
Sc 0.944 0.603 0.520
Sc 0.408 0.639 0.371
Sc 0.446 0.347 0.533
Sb 0.349 0.683 0.069
Sb 0.975 0.888 0.373
Sb 0.347 0.247 0.069
Sb 0.970 0.392 0.373
H 0.566 0.307 0.756
H 0.469 0.082 0.601
H 0.428 0.582 0.601
H 0.863 0.565 0.654
H 0.459 0.882 0.424
H 0.412 0.078 0.897
H 0.335 0.672 0.255
H 0.683 0.677 0.231
H 0.990 0.574 0.654
H 0.902 0.436 0.951
H 0.274 0.108 0.495
H 0.628 0.111 0.483
H 0.076 0.232 0.790
H 0.448 0.022 0.863
H 0.113 0.840 0.561
H 0.509 0.891 0.310
H 0.852 0.426 0.174
H 0.847 0.951 0.171
H 0.824 0.786 0.811
H 0.684 0.166 0.252
H 0.524 0.373 0.722
H 0.266 0.820 0.751
H 0.274 0.611 0.484
H 0.620 0.610 0.487
H 0.869 0.089 0.654
H 0.455 0.368 0.424
H 0.329 0.594 0.888
H 0.182 0.427 0.215
H 0.836 0.981 0.950
H 0.989 0.050 0.655
H 0.348 0.162 0.257
H 0.113 0.346 0.560
H 0.772 0.842 0.558
H 0.739 0.762 0.783
H 0.331 0.528 0.855
H 0.772 0.343 0.559
H 0.500 0.412 0.314
H 0.182 0.932 0.199
H 0.789 0.479 0.942
H 0.986 0.301 0.803
H 0.950 0.942 0.959
H 0.320 0.887 0.719
Sc has 6 to 9 H at 1.88–2.35 Å; H–H contacts of 0.74–0.76 Å.

The relaxation of S25 on the coarser k-mesh, printed by the script:
step   energy/eV  volume/Å³  force/(eV/Å)  pressure/GPa  cycles
   1  -400.58931    675.677         0.338         0.576      15
   2  -400.59346    684.735        0.3238         0.341      12
   3  -400.65159    681.209        0.0825         0.058      11
   4  -400.65376    677.552        0.1042        -0.022      11
   5   -400.6633    677.951        0.0434        -0.151      12
   6  -400.66487    675.205        0.0752        -0.102      10
   7  -400.66654    676.127        0.0268        -0.124      12
   8  -400.62551    676.127        0.2957        -0.121      11
   9  -400.61815    666.848        0.2993         0.121      11
  10  -400.66828    673.414        0.1699        -0.056      12
  11  -400.67432    674.543        0.1103        -0.098      12
  12  -400.68061    674.387        0.0235         -0.14      12

VASP's OSZICAR for S25, on the final 6×5×2 k-mesh:
       N       E                     dE             d eps       ncg     rms          rms(c)
DAV:   1    -0.400978746157E+03   -0.40098E+03   -0.60687E+00 20340   0.253E+01    0.272E+00
DAV:   2    -0.400670894224E+03    0.30785E+00   -0.75490E-01 21730   0.338E+01    0.913E-01
DAV:   3    -0.400687820876E+03   -0.16927E-01   -0.31217E-01 21760   0.602E+00    0.506E-01
DAV:   4    -0.400691281796E+03   -0.34609E-02   -0.38716E-02 21760   0.303E+00    0.280E-01
DAV:   5    -0.400692094048E+03   -0.81225E-03   -0.90053E-03 21750   0.791E-01    0.967E-02
DAV:   6    -0.400691949075E+03    0.14497E-03   -0.24073E-03 21470   0.497E-01    0.563E-02
DAV:   7    -0.400691847192E+03    0.10188E-03   -0.55802E-04 18860   0.192E-01    0.261E-02
DAV:   8    -0.400691799642E+03    0.47550E-04   -0.13631E-04 15420   0.187E-01    0.107E-02
DAV:   9    -0.400691809959E+03   -0.10317E-04   -0.70855E-05 14380   0.946E-02
   1 F= -.40069181E+03 E0= -.40068055E+03  d E =-.225164E-01

S29, as DFT relaxed it:
P1; a 3.320, b 13.116, c 13.462, α 89.1, β 83.0, γ 90.0
Sc 0.565 0.966 0.842
Sc 0.395 0.966 0.186
Sc 0.980 0.817 0.011
Sc 0.965 0.119 0.045
Sc 0.176 0.970 0.619
Sc 0.390 0.687 0.188
Sc 0.094 0.183 0.784
Sc 0.782 0.023 0.412
Sc 0.529 0.347 0.915
Sc 0.927 0.479 0.111
Sb 0.423 0.284 0.131
Sb 0.688 0.162 0.594
Sb 0.829 0.826 0.321
Sb 0.498 0.624 0.970
H 0.567 0.111 0.838
H 0.432 0.829 0.108
H 0.634 0.919 0.699
H 0.892 0.063 0.192
H 0.393 0.518 0.176
H 0.586 0.259 0.801
H 0.822 0.174 0.323
H 0.719 0.935 0.540
H 0.022 0.228 0.931
H 0.505 0.881 0.961
H 0.025 0.027 0.921
H 0.941 0.949 0.092
H 0.655 0.731 0.714
H 0.254 0.319 0.430
H 0.376 0.582 0.333
H 0.189 0.412 0.640
H 0.075 0.340 0.824
H 0.881 0.601 0.201
H 0.250 0.993 0.476
H 0.328 0.038 0.320
H 0.668 0.447 0.481
H 0.099 0.808 0.575
H 0.580 0.491 0.811
H 0.914 0.460 0.282
H 0.176 0.572 0.643
H 0.720 0.655 0.544
H 0.284 0.326 0.375
H 0.598 0.711 0.766
H 0.072 0.371 0.619
H 0.242 0.625 0.354
H 0.794 0.190 0.377
H 0.001 0.417 0.970
H 0.921 0.732 0.125
H 0.104 0.022 0.763
H 0.458 0.049 0.058
H 0.059 0.871 0.852
H 0.264 0.800 0.609
H 0.769 0.498 0.480
H 0.772 0.416 0.272
H 0.614 0.447 0.774
H 0.145 0.596 0.693
H 0.728 0.687 0.497
Sc has 5 to 9 H at 1.88–2.31 Å; H–H contacts of 0.74–0.76 Å.

The relaxation of S29 on the coarser k-mesh, printed by the script:
step   energy/eV  volume/Å³  force/(eV/Å)  pressure/GPa  cycles
   1  -400.64147    575.891          0.23           0.7      13
   2  -400.65308    587.124         0.229         0.077      13
   3  -400.69179    585.073        0.1052         -0.18      12
   4  -400.69245     584.25        0.1346        -0.185      12
   5  -400.69757    584.423        0.1076        -0.147      12
   6  -400.69944    584.881        0.0449        -0.156      12
   7   -400.7013     584.84        0.0233        -0.162      13
   8  -400.83834     584.84        0.2863        -0.111      12
   9  -400.82929    573.461        0.2899         0.519      12
  10  -400.88615    582.258         0.138        -0.116      11
  11  -400.88852    580.856        0.0764        -0.111      10
  12   -400.8908    581.464        0.0988         -0.12      11
  13  -400.89169     581.73        0.0269        -0.168      11

VASP's OSZICAR for S29, on the final 10×3×3 k-mesh:
       N       E                     dE             d eps       ncg     rms          rms(c)
DAV:   1    -0.401743544869E+03   -0.40174E+03   -0.79908E+00 32910   0.358E+01    0.336E+00
DAV:   2    -0.400901485157E+03    0.84206E+00   -0.13561E+00 32220   0.411E+01    0.105E+00
DAV:   3    -0.400912580567E+03   -0.11095E-01   -0.48456E-01 32835   0.509E+00    0.636E-01
DAV:   4    -0.400912300232E+03    0.28034E-03   -0.87526E-02 32235   0.268E+00    0.409E-01
DAV:   5    -0.400907435188E+03    0.48650E-02   -0.38490E-02 32685   0.100E+00    0.281E-01
DAV:   6    -0.400904041323E+03    0.33939E-02   -0.81798E-03 32610   0.545E-01    0.116E-01
DAV:   7    -0.400903338255E+03    0.70307E-03   -0.38239E-03 31770   0.358E-01    0.725E-02
DAV:   8    -0.400903162119E+03    0.17614E-03   -0.10757E-03 28290   0.169E-01    0.383E-02
DAV:   9    -0.400903107206E+03    0.54913E-04   -0.30184E-04 24840   0.113E-01    0.197E-02
DAV:  10    -0.400903116145E+03   -0.89392E-05   -0.12026E-04 22515   0.640E-02
   1 F= -.40090312E+03 E0= -.40089169E+03  d E =-.228534E-01

S313, as DFT relaxed it:
P1; a 3.349, b 12.314, c 13.506, α 81.9, β 82.9, γ 82.3
Sc 0.486 0.999 0.131
Sc 0.651 0.951 0.848
Sc 0.147 0.773 0.033
Sc 0.011 0.155 0.927
Sc 0.880 0.974 0.368
Sc 0.606 0.196 0.695
Sc 0.797 0.649 0.860
Sc 0.854 0.229 0.169
Sc 0.248 0.021 0.581
Sc 0.372 0.392 0.971
Sb 0.287 0.175 0.356
Sb 0.282 0.816 0.718
Sb 0.739 0.556 0.075
Sb 0.982 0.359 0.783
H 0.401 0.154 0.149
H 0.688 0.790 0.935
H 0.446 0.932 0.281
H 0.115 0.042 0.832
H 0.348 0.542 0.867
H 0.331 0.324 0.122
H 0.150 0.164 0.639
H 0.366 0.921 0.444
H 0.544 0.042 0.973
H 0.588 0.837 0.087
H 0.130 0.907 0.936
H 0.565 0.136 0.838
H 0.048 0.697 0.197
H 0.632 0.297 0.547
H 0.903 0.565 0.725
H 0.744 0.353 0.271
H 0.965 0.101 0.074
H 0.747 0.397 0.223
H 0.803 0.977 0.515
H 0.687 0.030 0.698
H 0.119 0.449 0.460
H 0.076 0.796 0.376
H 0.199 0.515 0.264
H 0.473 0.512 0.622
H 0.535 0.630 0.354
H 0.969 0.673 0.520
H 0.585 0.344 0.580
H 0.110 0.753 0.204
H 0.199 0.265 0.442
H 0.888 0.628 0.705
H 0.703 0.128 0.568
H 0.894 0.304 0.016
H 0.246 0.691 0.920
H 0.914 0.056 0.221
H 0.457 0.230 0.961
H 0.030 0.916 0.125
H 0.862 0.798 0.363
H 0.040 0.475 0.506
H 0.480 0.565 0.587
H 0.118 0.506 0.318
H 0.553 0.640 0.406
H 0.872 0.719 0.547
Sc has 5 to 10 H at 1.90–2.34 Å; Sb has 0 to 6 H at 1.70–3.10 Å; H–H contacts of 0.74–0.78 Å.

The relaxation of S313 on the coarser k-mesh, printed by the script:
step   energy/eV  volume/Å³  force/(eV/Å)  pressure/GPa  cycles
   1  -400.37216    535.903        0.2044         0.864      12
   2  -400.38168    546.689        0.2235         0.035      11
   3  -400.41792    544.227        0.2987        -0.298      12
   4  -400.41478     542.85        0.5942        -0.236      12
   5   -400.4163    542.275        0.3069        -0.042      12
   6  -400.42877    543.624        0.2298        -0.137      13
   7  -400.42878    543.211        0.1246        -0.101      11
   8   -400.4304    543.614        0.0531         -0.18      14
   9  -400.43069    543.517         0.018        -0.156      14
  10  -400.51149    543.517         0.431        -0.199      12
  11  -400.48559    532.715        0.4316         0.651      11
  12  -400.53451    542.619        0.1373        -0.143      12
  13  -400.53888    542.563        0.0503        -0.158      12
  14  -400.54068    542.653         0.043        -0.103      11
  15  -400.54112     543.36        0.0315        -0.185      13

VASP's OSZICAR for S313, on the final 10×3×3 k-mesh:
       N       E                     dE             d eps       ncg     rms          rms(c)
DAV:   1    -0.400956365843E+03   -0.40096E+03   -0.60339E+00 29850   0.293E+01    0.301E+00
DAV:   2    -0.400532885930E+03    0.42348E+00   -0.95883E-01 31130   0.486E+01    0.929E-01
DAV:   3    -0.400552519786E+03   -0.19634E-01   -0.42152E-01 31280   0.453E+00    0.563E-01
DAV:   4    -0.400552469763E+03    0.50023E-04   -0.51012E-02 31280   0.357E+00    0.336E-01
DAV:   5    -0.400550147284E+03    0.23225E-02   -0.11988E-02 31170   0.163E+00    0.128E-01
DAV:   6    -0.400549362764E+03    0.78452E-03   -0.71117E-03 31010   0.102E+00    0.899E-02
DAV:   7    -0.400549497281E+03   -0.13452E-03   -0.26267E-03 30360   0.266E-01    0.651E-02
DAV:   8    -0.400549412905E+03    0.84376E-04   -0.26019E-04 23330   0.148E-01    0.161E-02
DAV:   9    -0.400549411414E+03    0.14912E-05   -0.15326E-04 20940   0.829E-02
   1 F= -.40054941E+03 E0= -.40054110E+03  d E =-.166250E-01

S304, as DFT relaxed it:
P1; a 3.345, b 11.954, c 13.863, α 91.3, β 93.7, γ 98.0
Sc 0.557 0.875 0.031
Sc 0.613 0.136 0.881
Sc 0.083 0.889 0.808
Sc 0.191 0.122 0.102
Sc 0.925 0.607 0.012
Sc 0.836 0.362 0.179
Sc 0.867 0.080 0.665
Sc 0.060 0.775 0.235
Sc 0.289 0.377 0.956
Sc 0.688 0.998 0.300
Sb 0.450 0.577 0.192
Sb 0.235 0.292 0.751
Sb 0.240 0.983 0.491
Sb 0.291 0.211 0.308
H 0.584 0.851 0.178
H 0.015 0.055 0.819
H 0.470 0.710 0.991
H 0.734 0.288 0.942
H 0.374 0.035 0.730
H 0.614 0.826 0.320
H 0.295 0.321 0.100
H 0.379 0.541 0.969
H 0.641 0.073 0.018
H 0.539 0.962 0.894
H 0.106 0.961 0.063
H 0.164 0.178 0.959
H 0.154 0.752 0.705
H 0.853 0.452 0.323
H 0.775 0.184 0.536
H 0.999 0.723 0.393
H 0.669 0.041 0.161
H 0.170 0.844 0.520
H 0.538 0.803 0.814
H 0.840 0.434 0.048
H 0.495 0.553 0.407
H 0.095 0.669 0.865
H 0.534 0.729 0.550
H 0.395 0.343 0.493
H 0.976 0.535 0.570
H 0.494 0.605 0.726
H 0.970 0.404 0.338
H 0.977 0.776 0.679
H 0.113 0.677 0.374
H 0.909 0.226 0.573
H 0.821 0.467 0.908
H 0.147 0.939 0.252
H 0.775 0.921 0.693
H 0.026 0.780 0.086
H 0.743 0.215 0.116
H 0.026 0.842 0.945
H 0.891 0.635 0.849
H 0.470 0.522 0.452
H 0.407 0.365 0.544
H 0.564 0.670 0.563
H 0.956 0.493 0.609
H 0.452 0.545 0.740
Sc has 4 to 10 H at 1.92–2.36 Å; Sb has 0 to 7 H at 1.71–3.22 Å; H–H contacts of 0.74–0.77 Å.

The relaxation of S304 on the coarser k-mesh, printed by the script:
step   energy/eV  volume/Å³  force/(eV/Å)  pressure/GPa  cycles
   1  -400.38964    542.888        0.2395         0.733      11
   2  -400.38723    553.403        0.2444         0.025      12
   3  -400.43577    547.439        0.1335        -0.194      13
   4  -400.43118    547.754        0.5287         -0.31      12
   5  -400.42796    546.738        0.1312        -0.235      11
   6  -400.44412     546.36        0.3687        -0.145      12
   7  -400.44657    545.798        0.1041        -0.134      12
   8  -400.44577     545.79        0.1834        -0.189      12
   9  -400.44828    546.105        0.0592        -0.172      14
  10   -400.4481    546.149        0.1709        -0.209      13
  11  -400.44894    545.915        0.0278        -0.172      14
  12  -400.49542    545.915         0.447        -0.172      12
  13  -400.46811    535.181        0.4574         0.619      11
  14  -400.51301    546.314        0.2182        -0.161      12
  15  -400.51716    546.401        0.1435        -0.128      11
  16  -400.52453    546.763        0.0945        -0.297      13
  17  -400.52431    545.567        0.0661        -0.116      12
  18  -400.52681    545.607        0.0891         -0.07      12
  19  -400.52724    546.652         0.025        -0.058      11
  20  -400.52615    549.098        0.0649        -0.345      14
  21  -400.52742    547.584        0.0139        -0.245      12

VASP's OSZICAR for S304, on the final 10×3×3 k-mesh:
       N       E                     dE             d eps       ncg     rms          rms(c)
DAV:   1    -0.400894937414E+03   -0.40089E+03   -0.60004E+00 29490   0.254E+01    0.293E+00
DAV:   2    -0.400508000074E+03    0.38694E+00   -0.80457E-01 31280   0.511E+01    0.973E-01
DAV:   3    -0.400529064446E+03   -0.21064E-01   -0.36818E-01 31280   0.404E+00    0.521E-01
DAV:   4    -0.400531334982E+03   -0.22705E-02   -0.46778E-02 31280   0.283E+00    0.337E-01
DAV:   5    -0.400531433588E+03   -0.98607E-04   -0.91445E-03 31260   0.174E+00    0.126E-01
DAV:   6    -0.400531196489E+03    0.23710E-03   -0.48756E-03 31270   0.658E-01    0.716E-02
DAV:   7    -0.400531283712E+03   -0.87223E-04   -0.16213E-03 29570   0.257E-01    0.581E-02
DAV:   8    -0.400531244414E+03    0.39297E-04   -0.13699E-04 21470   0.136E-01    0.209E-02
DAV:   9    -0.400531233965E+03    0.10449E-04   -0.97008E-05 21970   0.830E-02
   1 F= -.40053123E+03 E0= -.40052742E+03  d E =-.762806E-02
